# A search for the first reaction for S1: Zn3BP3O12

Its self-consistent runs, the preliminary ones and those for corrections included. Energies and band edges depend on the cutoff and k-points, and different programs and functionals share no zero
| Program | Functional | Cutoff (eV) | Cell | Å³/atom | k-points | Energy (eV) | Pressure (GPa) | Largest force (eV/Å) |
| --- | --- | --- | --- | --- | --- | --- | --- | --- |
| VASP | r2scan+rvv10 (spin) | 500 | B1P1O4 | 10.578 | 14 | −54.27957 |  | 0.0778 |
| VASP | r2scan+rvv10 | 600 | B1P1O4 | 10.249 | 14 | −54.29818 | 0.011 | 0.0051 |
| VASP | r2scan+rvv10 | 600 | B1P1O4 | 10.249 | 48 | −54.29821 | −0.064 | 0.0052 |
| VASP | r2scan+rvv10 (spin) | 500 | Zn4B6O13 | 9.021 | 4 | −206.47246 |  | 0.1612 |
| VASP | r2scan+rvv10 | 600 | Zn4B6O13 | 8.992 | 4 | −206.46932 | 0.078 | 0.0063 |
| VASP | r2scan+rvv10 | 600 | Zn4B6O13 | 8.992 | 10 | −206.47009 | 0.102 | 0.0051 |
| VASP | r2scan+rvv10 (spin) | 500 | Zn12P12O42 | 11.162 | 4 | −597.01555 |  | 0.3752 |
| VASP | r2scan+rvv10 | 600 | Zn12P12O42 | 10.908 | 4 | −597.24446 | −0.000 | 0.0108 |
| VASP | r2scan+rvv10 | 600 | Zn12P12O42 | 10.908 | 13 | −597.24611 | 0.113 | 0.0100 |
| VASP | r2scan+rvv10 (spin) | 500 | Si3O6 | 12.652 | 13 | −88.07432 |  | 0.0494 |
| VASP | r2scan+rvv10 | 600 | Si3O6 | 12.206 | 7 | −88.09408 | −0.076 | 0.0245 |
| VASP | r2scan+rvv10 | 600 | Si3O6 | 12.206 | 27 | −88.09413 | −0.070 | 0.0245 |
| VASP | r2scan+rvv10 (spin) | 500 | Zn8P16 | 19.686 | 6 | −217.26288 |  | 0.0686 |
| VASP | r2scan+rvv10 | 600 | Zn8P16 | 19.456 | 3 | −217.27497 | −0.054 | 0.0047 |
| VASP | r2scan+rvv10 | 600 | Zn8P16 | 19.456 | 12 | −217.32069 | −0.023 | 0.0183 |
| VASP | r2scan+rvv10 (spin) | 500 | Zn6P4O16 | 11.178 | 10 | −234.82810 |  | 0.1195 |
| VASP | r2scan+rvv10 | 600 | Zn6P4O16 | 10.985 | 7 | −234.92293 | −0.010 | 0.0356 |
| VASP | r2scan+rvv10 | 600 | Zn6P4O16 | 10.985 | 26 | −234.92283 | 0.063 | 0.0349 |
